# Self-consistent phonons for S5: Ba2AuF7

Its self-consistent runs, the preliminary ones and those for corrections included. Energies and band edges depend on the cutoff and k-points, and different programs and functionals share no zero. A gap that is reported also takes in k-points off these meshes
| Program | Functional | Cutoff (eV) | Cell | Å³/atom | k-points | Energy (eV) | Band edges on its mesh (eV) | Pressure (GPa) | Largest force (eV/Å) |
| --- | --- | --- | --- | --- | --- | --- | --- | --- | --- |
| Our DFT code | r2scan+rvv10 | 500 | Ba4Au2F14 | 16.315 | 13 | −61521.75410 | 4.5477 7.0456 | −0.251 | 0.0713 |
| Our DFT code | r2scan+rvv10 | 500 | Ba4Au2F14 | 16.284 | 13 | −61521.75512 | 4.5704 7.1094 | 0.012 | 0.0080 |
| Our DFT code | r2scan+rvv10 | 500 | Ba4Au2F14 | 16.284 | 40 | −61521.75519 | 4.5672 7.1094 | 0.012 | 0.0079 |
| Our DFT code | r2scan+rvv10 | 500 | Ba4Au2F14 | 16.284 | 12 | −61521.75520 | 4.5483 7.1157 | 0.012 | 0.0079 |
| Our DFT code | r2scan+rvv10 | 500 | Ba12Au6F42 | 17.157 | 4 | −184559.61393 | 4.9002 5.8800 | −1.044 | 4.9930 |
| Our DFT code | r2scan+rvv10 | 500 | Ba12Au6F42 | 17.157 | 4 | −184560.01201 | 4.7105 5.6373 | −0.881 | 3.0552 |
| Our DFT code | r2scan+rvv10 | 500 | Ba12Au6F42 | 17.157 | 4 | −184560.97855 | 4.2541 6.1714 | −0.742 | 3.8267 |
| Our DFT code | r2scan+rvv10 | 500 | Ba12Au6F42 | 17.157 | 4 | −184559.61987 | 4.8274 6.0387 | 0.127 | 5.6909 |
| Our DFT code | r2scan+rvv10 | 500 | Ba12Au6F42 | 17.157 | 4 | −184560.31593 | 4.2673 5.5774 | −1.118 | 4.1630 |
| Our DFT code | r2scan+rvv10 | 500 | Ba12Au6F42 | 17.157 | 4 | −184560.13715 | 4.2299 6.1309 | −0.193 | 4.4422 |
| Our DFT code | r2scan+rvv10 | 500 | Ba12Au6F42 | 17.157 | 4 | −184560.71796 | 4.1211 6.1307 | −0.650 | 4.3590 |
| Our DFT code | r2scan+rvv10 | 500 | Ba12Au6F42 | 17.157 | 4 | −184561.23603 | 4.2759 6.0718 | −1.062 | 2.6593 |
| Our DFT code | r2scan+rvv10 | 500 | Ba12Au6F42 | 17.157 | 4 | −184560.93965 | 4.0993 6.0575 | −1.477 | 3.3604 |
| Our DFT code | r2scan+rvv10 | 500 | Ba12Au6F42 | 17.157 | 4 | −184559.87238 | 4.3031 6.0880 | −0.410 | 6.8127 |
| Our DFT code | r2scan+rvv10 | 500 | Ba12Au6F42 | 17.157 | 4 | −184559.45518 | 4.3451 5.8510 | −2.082 | 2.9649 |
| Our DFT code | r2scan+rvv10 | 500 | Ba12Au6F42 | 17.157 | 4 | −184559.77299 | 4.2242 6.2813 | −0.277 | 4.8606 |
| Our DFT code | r2scan+rvv10 | 500 | Ba12Au6F42 | 17.157 | 4 | −184559.84003 | 4.6322 5.8315 | −0.329 | 4.8826 |
| Our DFT code | r2scan+rvv10 | 500 | Ba12Au6F42 | 17.157 | 4 | −184559.95865 | 4.3070 6.3974 | 0.993 | 3.2728 |
